# Searches of neighbouring compositions: Y2Si3Se3F30

DFT here is VASP in r²SCAN+rVV10. “The potential” is a learned interatomic potential.

YSi2Se2F19, as DFT relaxed it:
P1; a 5.155, b 5.177, c 25.630, α 86.4, β 87.9, γ 67.7
Y 0.065 0.807 0.992
Y 0.898 0.576 0.490
Si 0.702 0.413 0.085
Si 0.621 0.193 0.433
Si 0.465 0.109 0.935
Si 0.259 0.907 0.582
Se 0.251 0.388 0.296
Se 0.684 0.325 0.673
Se 0.252 0.952 0.175
Se 0.798 0.887 0.798
F 0.335 0.601 0.618
F 0.378 0.046 0.626
F 0.931 0.027 0.607
F 0.544 0.172 0.874
F 0.717 0.781 0.939
F 0.226 0.982 0.917
F 0.756 0.439 0.416
F 0.573 0.149 0.372
F 0.945 0.938 0.435
F 0.541 0.281 0.128
F 0.578 0.731 0.109
F 0.992 0.318 0.122
F 0.850 0.096 0.055
F 0.875 0.541 0.037
F 0.422 0.518 0.043
F 0.675 0.266 0.497
F 0.508 0.941 0.457
F 0.290 0.431 0.440
F 0.229 0.437 0.941
F 0.365 0.036 0.999
F 0.712 0.209 0.960
F 0.142 0.758 0.534
F 0.172 0.204 0.541
F 0.586 0.768 0.553
F 0.975 0.170 0.711
F 0.846 0.523 0.642
F 0.973 0.657 0.752
F 0.518 0.578 0.715
F 0.538 0.073 0.744
F 0.028 0.654 0.844
F 0.422 0.123 0.244
F 0.122 0.152 0.322
F 0.974 0.061 0.217
F 0.986 0.539 0.253
F 0.047 0.630 0.341
F 0.086 0.781 0.143
F 0.433 0.654 0.212
F 0.562 0.740 0.816
Y has 8 F at 2.22–2.35 Å; Si has 6 F at 1.62–1.75 Å; Se has 3 or 4 F at 1.70–1.92 Å.

The relaxation of YSi2Se2F19 on the coarser k-mesh, printed by the script:
step   energy/eV  volume/Å³  force/(eV/Å)  pressure/GPa  cycles
   1   -378.4133    643.025        1.3112         2.283      12
   2   -378.4207    630.244        1.3361          2.88      12
   3  -378.59594    633.008        0.1596         0.055      12
   4  -378.58886    632.243        0.3039        -0.167      12
   5  -378.60175    631.491        0.0817         0.029      11
   6  -378.60429    631.429        0.0901        -0.092      10
   7  -378.60791    631.296        0.0543        -0.099       9
   8  -378.60802    630.153        0.0702          0.09      11
   9  -378.61027      630.5         0.043          0.03      11
  10  -378.61026    631.593        0.0422        -0.058      11
  11  -378.61163    631.376        0.0134         0.006      10

VASP's OSZICAR for YSi2Se2F19, on the final 5×5×1 k-mesh:
       N       E                     dE             d eps       ncg     rms          rms(c)
DAV:   1    -0.378770448590E+03   -0.37877E+03   -0.72330E+00  7920   0.169E+01    0.462E+00
DAV:   2    -0.378630764015E+03    0.13968E+00   -0.94445E-01  8610   0.601E+00    0.351E+00
DAV:   3    -0.378618191609E+03    0.12572E-01   -0.10416E-01  9075   0.138E+00    0.179E+00
DAV:   4    -0.378615669049E+03    0.25226E-02   -0.18164E-02  9075   0.966E-01    0.667E-01
DAV:   5    -0.378612668931E+03    0.30001E-02   -0.54145E-03  8940   0.517E-01    0.145E-01
DAV:   6    -0.378612645110E+03    0.23821E-04   -0.32107E-03  8835   0.287E-01    0.137E-01
DAV:   7    -0.378612373500E+03    0.27161E-03   -0.20996E-04  9750   0.156E-01    0.397E-02
DAV:   8    -0.378612291047E+03    0.82453E-04   -0.28508E-04  9030   0.104E-01    0.229E-02
DAV:   9    -0.378612259344E+03    0.31704E-04   -0.94387E-05  8235   0.602E-02    0.161E-02
DAV:  10    -0.378612243464E+03    0.15880E-04   -0.14647E-05  5010   0.408E-02    0.102E-02
DAV:  11    -0.378612234140E+03    0.93241E-05   -0.14518E-05  4860   0.442E-02
   1 F= -.37861223E+03 E0= -.37861223E+03  d E =-.155241E-37

YSi2SeF15, as DFT relaxed it:
P1; a 5.129, b 5.136, c 9.924, α 90.0, β 89.0, γ 68.0
Y 0.136 0.025 0.000
Si 0.742 0.739 0.851
Si 0.483 0.399 0.239
Se 0.921 0.839 0.473
F 0.820 0.805 0.017
F 0.104 0.003 0.388
F 0.483 0.063 0.855
F 0.602 0.075 0.306
F 0.494 0.625 0.912
F 0.696 0.683 0.692
F 0.766 0.127 0.573
F 0.983 0.883 0.810
F 0.345 0.722 0.162
F 0.177 0.485 0.329
F 0.986 0.413 0.869
F 0.329 0.276 0.114
F 0.629 0.524 0.353
F 0.778 0.304 0.135
F 0.194 0.681 0.576
Y has 8 F at 2.21–2.34 Å; Si has 6 F at 1.62–1.76 Å; Se has 3 F at 1.69–1.70 Å.

The relaxation of YSi2SeF15 on the coarser k-mesh, printed by the script:
step   energy/eV  volume/Å³  force/(eV/Å)  pressure/GPa  cycles
   1   -154.7599    245.735        1.3499         2.166      11
   2  -154.76119    240.851        1.3575         2.814      14
   3  -154.82007    242.897        0.1374        -0.104      12
   4  -154.81683    242.963         0.151        -0.077      11
   5  -154.82294    242.958        0.0286        -0.024      10
   6  -154.82326    242.277        0.0306         0.011      11
   7  -154.82371    242.423        0.0089         0.007      11

VASP's OSZICAR for YSi2SeF15, on the final 5×5×3 k-mesh:
       N       E                     dE             d eps       ncg     rms          rms(c)
DAV:   1    -0.154849949777E+03   -0.15485E+03   -0.33832E+00  9512   0.198E+01    0.319E+00
DAV:   2    -0.154832399457E+03    0.17550E-01   -0.21896E-01 10336   0.442E+00    0.250E+00
DAV:   3    -0.154825307140E+03    0.70923E-02   -0.36026E-02 10600   0.150E+00    0.794E-01
DAV:   4    -0.154824629600E+03    0.67754E-03   -0.66210E-03 10944   0.946E-01    0.347E-01
DAV:   5    -0.154824278638E+03    0.35096E-03   -0.86126E-04 10408   0.317E-01    0.891E-02
DAV:   6    -0.154824144318E+03    0.13432E-03   -0.43392E-04 10944   0.211E-01    0.451E-02
DAV:   7    -0.154824114478E+03    0.29840E-04   -0.15977E-04 10328   0.130E-01    0.133E-02
DAV:   8    -0.154824087502E+03    0.26976E-04   -0.23911E-05  8304   0.812E-02    0.909E-03
DAV:   9    -0.154824077836E+03    0.96664E-05   -0.48704E-05  9352   0.604E-02    0.488E-03
DAV:  10    -0.154824078263E+03   -0.42753E-06   -0.20363E-05  7344   0.391E-02
   1 F= -.15482408E+03 E0= -.15482408E+03  d E =-.180364E-26

YSiSeF11, as DFT relaxed it:
P1; a 6.290, b 7.557, c 8.828, α 92.8, β 109.4, γ 100.2
Y 0.781 0.839 0.949
Y 0.262 0.217 0.052
Si 0.395 0.751 0.123
Si 0.650 0.306 0.879
Se 0.074 0.258 0.401
Se 0.721 0.621 0.527
F 0.105 0.725 0.063
F 0.941 0.333 0.951
F 0.623 0.077 0.854
F 0.333 0.322 0.311
F 0.422 0.981 0.160
F 0.959 0.602 0.685
F 0.833 0.526 0.388
F 0.239 0.429 0.548
F 0.413 0.724 0.312
F 0.892 0.198 0.509
F 0.393 0.780 0.933
F 0.650 0.284 0.075
F 0.638 0.324 0.693
F 0.848 0.828 0.503
F 0.367 0.526 0.079
F 0.680 0.532 0.919
F 0.358 0.277 0.828
F 0.216 0.095 0.476
F 0.687 0.782 0.175
F 0.629 0.752 0.683
F 0.045 0.996 0.871
F 0.995 0.059 0.142
Y has 8 F at 2.16–2.36 Å; Si has 6 F at 1.63–1.74 Å; Se has 3 or 4 F at 1.69–1.95 Å.

The relaxation of YSiSeF11 on the coarser k-mesh, printed by the script:
step   energy/eV  volume/Å³  force/(eV/Å)  pressure/GPa  cycles
   1  -235.74652    393.863        1.1979         2.016      10
   2  -235.75515    386.033        1.2121         2.515      14
   3  -235.84407    387.986        0.1428        -0.011      14
   4  -235.83964    387.214        0.1821        -0.115      11
   5   -235.8498    386.787        0.0406         0.049      11
   6  -235.84727     386.72        0.1149        -0.048      10
   7  -235.85185    386.826        0.0339        -0.004      12

VASP's OSZICAR for YSiSeF11, on the final 4×3×3 k-mesh:
       N       E                     dE             d eps       ncg     rms          rms(c)
DAV:   1    -0.235941641522E+03   -0.23594E+03   -0.43471E+00  7410   0.161E+01    0.369E+00
DAV:   2    -0.235859539158E+03    0.82102E-01   -0.40673E-01  7425   0.453E+00    0.249E+00
DAV:   3    -0.235853185630E+03    0.63535E-02   -0.66141E-02  7545   0.134E+00    0.119E+00
DAV:   4    -0.235852781046E+03    0.40458E-03   -0.12575E-02  7695   0.937E-01    0.427E-01
DAV:   5    -0.235851789964E+03    0.99108E-03   -0.24065E-03  7695   0.344E-01    0.131E-01
DAV:   6    -0.235851828001E+03   -0.38036E-04   -0.67825E-04  7740   0.147E-01    0.760E-02
DAV:   7    -0.235851825407E+03    0.25936E-05   -0.93141E-05  8205   0.838E-02    0.191E-02
DAV:   8    -0.235851819944E+03    0.54630E-05   -0.27083E-05  5520   0.394E-02
   1 F= -.23585182E+03 E0= -.23585182E+03  d E =-.165341E-40

YSiSe2F15, as DFT relaxed it:
P1; a 4.572, b 8.842, c 13.653, α 104.9, β 98.6, γ 90.7
Y 0.330 0.018 0.538
Y 0.923 0.984 0.759
Si 0.639 0.038 0.340
Si 0.410 0.969 0.958
Se 0.426 0.733 0.121
Se 0.597 0.412 0.757
Se 0.012 0.590 0.551
Se 0.009 0.234 0.174
F 0.796 0.227 0.797
F 0.705 0.623 0.474
F 0.745 0.640 0.110
F 0.345 0.637 0.209
F 0.775 0.540 0.869
F 0.829 0.023 0.599
F 0.234 0.594 0.021
F 0.323 0.256 0.632
F 0.970 0.038 0.416
F 0.584 0.823 0.001
F 0.244 0.107 0.906
F 0.324 0.033 0.261
F 0.508 0.896 0.388
F 0.137 0.302 0.081
F 0.763 0.898 0.246
F 0.782 0.186 0.301
F 0.262 0.347 0.268
F 0.125 0.457 0.449
F 0.369 0.561 0.730
F 0.758 0.374 0.188
F 0.615 0.110 0.051
F 0.807 0.442 0.579
F 0.161 0.968 0.034
F 0.202 0.836 0.858
F 0.182 0.773 0.504
F 0.520 0.167 0.439
F 0.370 0.979 0.698
F 0.678 0.963 0.883
F 0.337 0.364 0.822
F 0.813 0.747 0.666
Y has 8 F at 2.16–2.55 Å; Si has 6 F at 1.66–1.71 Å; Se has 3 F at 1.69–1.76 Å.

The relaxation of YSiSe2F15 on the coarser k-mesh, printed by the script:
step   energy/eV  volume/Å³  force/(eV/Å)  pressure/GPa  cycles
   1   -304.5403    535.326         1.364         2.225      10
   2  -304.54207    524.681        1.4052          2.73      12
   3   -304.6761    529.118         0.121         0.037      11
   4  -304.66771    527.947         0.353        -0.336      11
   5  -304.68868    526.768        0.0975         0.042      11
   6  -304.68343    526.248        0.1019        -0.034      12
   7  -304.69075    526.609        0.0347         0.013      12

VASP's OSZICAR for YSiSe2F15, on the final 5×3×2 k-mesh:
       N       E                     dE             d eps       ncg     rms          rms(c)
DAV:   1    -0.304835764795E+03   -0.30484E+03   -0.59252E+00  7740   0.167E+01    0.401E+00
DAV:   2    -0.304698916138E+03    0.13685E+00   -0.69706E-01  8090   0.533E+00    0.253E+00
DAV:   3    -0.304692712075E+03    0.62041E-02   -0.94050E-02  8170   0.152E+00    0.131E+00
DAV:   4    -0.304691915935E+03    0.79614E-03   -0.14574E-02  8620   0.950E-01    0.469E-01
DAV:   5    -0.304690566231E+03    0.13497E-02   -0.38689E-03  8640   0.387E-01    0.150E-01
DAV:   6    -0.304690633254E+03   -0.67023E-04   -0.13147E-03  8550   0.197E-01    0.103E-01
DAV:   7    -0.304690565308E+03    0.67946E-04   -0.79019E-05  7440   0.126E-01    0.200E-02
DAV:   8    -0.304690561277E+03    0.40312E-05   -0.17745E-04  8250   0.656E-02    0.161E-02
DAV:   9    -0.304690550204E+03    0.11073E-04   -0.10584E-05  4020   0.307E-02
   1 F= -.30469055E+03 E0= -.30469055E+03  d E =-.154278E-34

The lowest states of the two searches for YSi2Se2F19, in the potential:
group  atoms  Å³/atom  meV/atom
P1        48    13.40       0.0
P1        48    13.46       0.2
P1        48    13.46       0.2
P1        48    13.46       0.3
P1        48    13.46       0.6
P1        24    13.50       0.8
P1        48    13.58       0.9
P1        24    13.60       1.0
P1        48    13.56       1.3
P1        48    13.52       1.5
P1        24    13.24       4.1
P1        24    13.28       4.1

The lowest of them:
P1; a 5.164, b 5.178, c 26.062, α 86.7, β 88.1, γ 67.6
Y 0.059 0.808 0.992
Y 0.903 0.574 0.491
Si 0.696 0.417 0.083
Si 0.625 0.191 0.435
Si 0.458 0.107 0.937
Si 0.262 0.909 0.582
Se 0.261 0.377 0.296
Se 0.691 0.331 0.671
Se 0.246 0.953 0.172
Se 0.795 0.889 0.799
F 0.339 0.614 0.619
F 0.387 0.054 0.622
F 0.940 0.038 0.607
F 0.534 0.166 0.877
F 0.710 0.781 0.941
F 0.219 0.979 0.919
F 0.759 0.435 0.418
F 0.576 0.146 0.375
F 0.947 0.936 0.438
F 0.531 0.284 0.123
F 0.567 0.731 0.109
F 0.977 0.321 0.121
F 0.850 0.105 0.054
F 0.872 0.551 0.039
F 0.422 0.525 0.041
F 0.680 0.265 0.497
F 0.515 0.939 0.459
F 0.295 0.427 0.442
F 0.223 0.435 0.942
F 0.357 0.038 0.998
F 0.704 0.205 0.961
F 0.138 0.755 0.537
F 0.175 0.197 0.540
F 0.584 0.761 0.552
F 0.977 0.173 0.709
F 0.846 0.530 0.642
F 0.977 0.665 0.754
F 0.528 0.573 0.714
F 0.550 0.069 0.745
F 0.016 0.655 0.844
F 0.420 0.128 0.244
F 0.142 0.135 0.320
F 0.977 0.063 0.215
F 0.998 0.534 0.254
F 0.054 0.606 0.341
F 0.080 0.788 0.142
F 0.426 0.661 0.209
F 0.560 0.744 0.814
Y has 8 F at 2.21–2.34 Å; Si has 6 F at 1.62–1.74 Å; Se has 3 or 4 F at 1.67–1.88 Å.

The lowest states of the two searches for YSiSeF11, in the potential:
group  atoms  Å³/atom  meV/atom
P1        28    14.07       0.0
P1        28    13.48       6.1
P1        28    14.60       6.1
P1        28    14.01       6.4
P1        28    14.16       6.4
P1        28    14.59       7.1
P-1       28    13.62       7.7
P1        28    13.89      10.3
P1        28    13.83      10.6
P1        28    13.98      11.0
P1        28    13.50      11.7
P1        28    14.23      11.9

The lowest of them:
P1; a 6.302, b 7.552, c 8.942, α 92.4, β 108.9, γ 100.3
Y 0.782 0.840 0.950
Y 0.259 0.217 0.052
Si 0.391 0.750 0.120
Si 0.652 0.308 0.885
Se 0.076 0.254 0.400
Se 0.723 0.623 0.529
F 0.105 0.726 0.058
F 0.940 0.332 0.956
F 0.625 0.080 0.863
F 0.327 0.316 0.307
F 0.418 0.979 0.152
F 0.958 0.603 0.678
F 0.833 0.531 0.394
F 0.240 0.422 0.540
F 0.406 0.726 0.304
F 0.901 0.199 0.510
F 0.395 0.777 0.934
F 0.646 0.286 0.075
F 0.645 0.326 0.704
F 0.839 0.829 0.500
F 0.363 0.525 0.080
F 0.683 0.533 0.923
F 0.364 0.281 0.834
F 0.214 0.091 0.471
F 0.681 0.780 0.171
F 0.645 0.752 0.689
F 0.044 0.001 0.873
F 0.994 0.056 0.140
Y has 8 F at 2.16–2.36 Å; Si has 6 F at 1.62–1.73 Å; Se has 3 or 4 F at 1.66–1.93 Å.

The lowest states of the two searches for YSiSe2F15, in the potential:
group  atoms  Å³/atom  meV/atom
P1        38    14.09       0.0
P1        38    14.02       0.6
P1        38    13.98       1.0
P1        38    14.35       1.2
P1        38    14.15       1.2
P1        38    14.34       1.2
P1        19    13.77       6.2
P1        38    14.69       6.3
P1        19    13.85       6.6
P1        38    14.40       6.8
P1        38    14.42       6.9
P1        19    13.99       8.3

The lowest of them:
P1; a 4.590, b 8.943, c 13.663, α 104.8, β 98.6, γ 90.6
Y 0.328 0.019 0.539
Y 0.921 0.984 0.759
Si 0.640 0.038 0.341
Si 0.409 0.968 0.956
Se 0.425 0.735 0.121
Se 0.601 0.407 0.756
Se 0.017 0.597 0.551
Se 0.004 0.230 0.174
F 0.799 0.224 0.796
F 0.714 0.632 0.478
F 0.742 0.646 0.110
F 0.345 0.643 0.207
F 0.781 0.527 0.867
F 0.822 0.022 0.600
F 0.238 0.599 0.023
F 0.322 0.254 0.632
F 0.967 0.037 0.417
F 0.577 0.823 0.999
F 0.242 0.105 0.905
F 0.327 0.035 0.263
F 0.506 0.899 0.390
F 0.131 0.298 0.083
F 0.759 0.899 0.248
F 0.783 0.182 0.302
F 0.249 0.342 0.267
F 0.127 0.472 0.449
F 0.380 0.554 0.733
F 0.751 0.364 0.187
F 0.615 0.105 0.048
F 0.818 0.449 0.576
F 0.164 0.969 0.033
F 0.200 0.839 0.858
F 0.184 0.777 0.506
F 0.523 0.165 0.440
F 0.362 0.982 0.698
F 0.672 0.962 0.881
F 0.347 0.357 0.820
F 0.817 0.750 0.667
Y has 8 F at 2.15–2.58 Å; Si has 6 F at 1.65–1.70 Å; Se has 3 F at 1.67–1.74 Å.

The lowest states of the two searches for YSi2SeF15, in the potential:
group  atoms  Å³/atom  meV/atom
P1        19    12.93       0.0
Pc        38    12.95       0.2
P1        38    12.91       2.0
Cc        38    12.78       2.1
P1        19    13.01       2.9
P1        19    13.01       3.0
P1        19    12.90       3.5
P1        38    12.67       4.9
P1        38    12.65       4.9
P1        38    12.97       5.0
P1        38    12.74       5.2
P1        38    12.78       5.5

The lowest of them:
P1; a 5.144, b 5.149, c 10.016, α 90.0, β 91.0, γ 112.1
Y 0.134 0.974 0.000
Si 0.741 0.260 0.147
Si 0.483 0.602 0.763
Se 0.926 0.159 0.528
F 0.822 0.197 0.984
F 0.107 0.000 0.611
F 0.484 0.937 0.140
F 0.610 0.920 0.694
F 0.493 0.369 0.086
F 0.694 0.312 0.302
F 0.770 0.875 0.431
F 0.981 0.119 0.187
F 0.336 0.285 0.841
F 0.190 0.515 0.668
F 0.981 0.586 0.129
F 0.322 0.731 0.880
F 0.636 0.472 0.657
F 0.768 0.699 0.871
F 0.189 0.312 0.424
Y has 8 F at 2.21–2.33 Å; Si has 6 F at 1.62–1.75 Å; Se has 3 F at 1.66–1.68 Å.

The lowest states of the two searches for YSi2Se3F23, in the potential:
group  atoms  Å³/atom  meV/atom
P1        58    14.88       0.0
P1        58    15.04       0.5
P1        58    14.67       0.5
P1        58    14.73       1.0
P1        58    14.94       1.1
P1        58    14.83       1.3
P1        58    15.61       5.1
P1        58    15.19       5.1
P1        58    15.06       5.3
P1        58    15.95       5.3
P1        58    15.99       5.4
P1        58    15.01       5.7

The lowest of them:
P1; a 7.759, b 9.113, c 13.014, α 77.0, β 83.3, γ 74.7
Y 0.520 0.971 0.893
Y 0.978 0.993 0.937
Si 0.274 0.477 0.391
Si 0.764 0.312 0.504
Si 0.373 0.656 0.021
Si 0.221 0.391 0.810
Se 0.596 0.828 0.422
Se 0.680 0.665 0.736
Se 0.186 0.993 0.219
Se 0.212 0.024 0.652
Se 0.595 0.230 0.092
Se 0.767 0.662 0.141
F 0.830 0.227 0.411
F 0.643 0.477 0.461
F 0.928 0.333 0.552
F 0.888 0.649 0.680
F 0.747 0.781 0.819
F 0.735 0.513 0.835
F 0.251 0.013 0.339
F 0.107 0.385 0.916
F 0.591 0.570 0.043
F 0.329 0.073 0.531
F 0.783 0.511 0.245
F 0.704 0.287 0.177
F 0.826 0.200 0.992
F 0.919 0.729 0.186
F 0.310 0.836 0.650
F 0.311 0.604 0.145
F 0.413 0.281 0.821
F 0.076 0.180 0.199
F 0.261 0.437 0.514
F 0.295 0.647 0.358
F 0.440 0.363 0.351
F 0.628 0.003 0.368
F 0.125 0.337 0.732
F 0.808 0.723 0.407
F 0.040 0.013 0.584
F 0.418 0.219 0.185
F 0.576 0.807 0.288
F 0.023 0.920 0.291
F 0.350 0.505 0.982
F 0.242 0.557 0.762
F 0.414 0.823 0.047
F 0.437 0.738 0.893
F 0.068 0.983 0.104
F 0.446 0.996 0.731
F 0.775 0.850 0.004
F 0.084 0.933 0.780
F 0.475 0.110 0.016
F 0.744 0.074 0.842
F 0.160 0.757 0.992
F 0.224 0.070 0.898
F 0.919 0.556 0.068
F 0.696 0.044 0.146
F 0.661 0.854 0.542
F 0.101 0.465 0.349
F 0.652 0.221 0.588
F 0.652 0.535 0.660
Y has 7 or 8 F at 2.16–2.46 Å; Si has 4 or 6 F at 1.54–1.74 Å; Se has 3 or 4 F at 1.66–1.98 Å.

The lowest of them:
P1; a 5.019, b 12.357, c 14.330, α 109.2, β 98.7, γ 97.6
Y 0.784 0.787 0.431
Y 0.785 0.788 0.931
Si 0.417 0.955 0.646
Si 0.192 0.691 0.778
Si 0.678 0.312 0.249
Si 0.418 0.956 0.146
Si 0.191 0.691 0.278
Si 0.678 0.312 0.749
Se 0.123 0.098 0.400
Se 0.569 0.558 0.579
Se 0.123 0.098 0.900
Se 0.569 0.558 0.079
F 0.595 0.891 0.555
F 0.278 0.706 0.676
F 0.771 0.288 0.647
F 0.811 0.438 0.323
F 0.472 0.634 0.304
F 0.993 0.564 0.712
F 0.091 0.175 0.517
F 0.299 0.223 0.394
F 0.149 0.859 0.572
F 0.970 0.962 0.938
F 0.710 0.666 0.509
F 0.471 0.072 0.123
F 0.403 0.823 0.852
F 0.927 0.762 0.775
F 0.361 0.298 0.233
F 0.289 0.527 0.489
F 0.737 0.465 0.509
F 0.424 0.450 0.617
F 0.111 0.684 0.389
F 0.422 0.061 0.431
F 0.640 0.939 0.728
F 0.227 0.006 0.728
F 0.775 0.227 0.301
F 0.597 0.891 0.056
F 0.278 0.706 0.176
F 0.772 0.289 0.148
F 0.810 0.438 0.822
F 0.472 0.634 0.804
F 0.993 0.564 0.212
F 0.091 0.175 0.017
F 0.299 0.223 0.894
F 0.150 0.859 0.072
F 0.970 0.962 0.438
F 0.710 0.667 0.009
F 0.471 0.072 0.622
F 0.403 0.823 0.351
F 0.927 0.762 0.275
F 0.360 0.298 0.733
F 0.289 0.527 0.989
F 0.737 0.466 0.009
F 0.424 0.450 0.117
F 0.111 0.683 0.889
F 0.422 0.061 0.931
F 0.640 0.939 0.228
F 0.227 0.006 0.228
F 0.774 0.226 0.801
Y has 8 F at 2.17–2.39 Å; Si has 4 to 6 F at 1.55–1.73 Å; Se has 3 F at 1.67–1.71 Å.
